# The study of a defect for F1-1: K16CaPb11Br32O4

Its self-consistent runs, the preliminary ones and those for corrections included. Energies and band edges depend on the program, functional, cutoff and k-points. A gap that is reported also takes in k-points off these meshes. Identical rows are listed once. VASP's pressures are less well converged than its energies
| Program | Functional | Cutoff (eV) | Cell | Å³/atom | k-points | Energy (eV) | Band edges on its mesh (eV) | Pressure (GPa) | Largest force (eV/Å) |
| --- | --- | --- | --- | --- | --- | --- | --- | --- | --- |
| Our DFT code | r2scan+rvv10 | 500 | K16Ca1Pb11O4Br32 | 32.108 | 6 | −249274.17803 | 2.8985 6.6004 | −0.064 | 0.0623 |
| Our DFT code | r2scan+rvv10 | 500 | K16Ca1Pb11O4Br32 | 32.051 | 6 | −249274.18086 | 2.9261 6.6212 | 0.000 | 0.0096 |
| Our DFT code | r2scan+rvv10 | 500 | K16Ca1Pb11O4Br32 | 32.051 | 14 | −249274.18110 | 2.9388 6.6137 | −0.000 | 0.0096 |
| Our DFT code | r2scan (the frozen core as stored) | 500 | K16Ca1Pb11O4Br32 | 32.051 | 6 | −249368.75625 | 2.9377 6.6744 | 0.689 | 0.0267 |
| Our DFT code | r2scan (the frozen core as stored) | 500 | K16Ca1Pb11O4Br32 | 32.051 | 14 | −249368.75648 | 2.9502 6.6676 | 0.688 | 0.0267 |
| Our DFT code | r2scan (the frozen core as stored) | 500 | K16Ca1Pb11O4Br32 | 32.051 | 14 | −249368.75648 | 2.9502 6.6676 |  |  |
| Our DFT code | hse06 (the frozen core as stored) | 500 | K16Ca1Pb11O4Br32 | 32.051 | 3 | −248920.43402 | 2.6038 6.8438 |  |  |
| Our DFT code | r2scan (the frozen core as stored) | 500 | K16Ca1Pb11O4Br32 | 32.051 | 10 | −249368.75648 | 2.9289 6.6546 | 0.688 | 0.0267 |
| VASP | r2scan | 420 | K16Ca1Pb11O4Br32 | 32.051 | 10 | −1272.34900 |  | 0.767 | 0.0970 |
| VASP | r2scan+rvv10 | 420 | K16Ca1Pb11O4Br32 | 32.051 | 10 | −1256.11157 |  | 0.155 | 0.1115 |
| Our DFT code | r2scan | 500 | K16Ca1Pb11O4Br32 | 32.051 | 6 | −249368.81381 | 2.9418 6.6786 | 0.697 | 0.0257 |
| Our DFT code | r2scan | 500 | K16Ca1Pb11O4Br32 | 32.051 | 14 | −249368.81404 | 2.9543 6.6717 | 0.697 | 0.0257 |
| Our DFT code | r2scan | 500 | K16Ca1Pb11O4Br32 | 32.051 | 6 | −249368.81381 | 2.9418 6.6786 |  |  |
| VASP | r2scan+rvv10 | 420 | Ca1 | 43.109 | 56 | −6.74479 |  | −0.135 | 0.0000 |
| VASP | r2scan+rvv10 | 420 | K1 | 76.265 | 35 | −5.71510 |  | −0.081 | 0.0000 |
| VASP | r2scan+rvv10 (spin) | 420 | O2 | 764.940 | 1 | −11.34130 |  | −0.025 | 1.5171 |
| VASP | r2scan+rvv10 | 420 | Pb1 | 31.126 | 72 | −55.89972 |  | −0.529 | 0.0000 |
| Our DFT code | r2scan+rvv10 (spin) | 500 | K1Br1 | 36.099 | 10 | −4337.16183 | 0.6198 5.5809 | −0.520 | 0.0000 |
| Our DFT code | r2scan+rvv10 | 500 | K1Br1 | 34.948 | 10 | −4337.16562 | 0.8420 5.8974 | 0.009 | 0.0000 |
| Our DFT code | r2scan+rvv10 | 500 | K1Br1 | 34.948 | 29 | −4337.16567 | 0.8419 5.8974 | 0.008 | 0.0000 |
| Our DFT code | r2scan+rvv10 (spin) | 500 | K4Pb8Br20 | 32.580 | 6 | −157379.01994 | 3.3292 6.8345 | −0.834 | 0.0463 |
| Our DFT code | r2scan+rvv10 | 500 | K4Pb8Br20 | 31.148 | 5 | −157379.17318 | 3.8640 7.3958 | 0.007 | 0.0072 |
| Our DFT code | r2scan+rvv10 | 500 | K4Pb8Br20 | 31.148 | 14 | −157379.17640 | 3.8639 7.3687 | 0.005 | 0.0073 |
| Our DFT code | r2scan+rvv10 (spin) | 500 | Pb12Br8O8 | 26.248 | 8 | −169903.23194 | 5.1291 7.8606 | −1.219 | 0.0900 |
| Our DFT code | r2scan+rvv10 | 500 | Pb12Br8O8 | 25.112 | 6 | −169903.33599 | 5.7004 8.3380 | 0.012 | 0.0134 |
| Our DFT code | r2scan+rvv10 | 500 | Pb12Br8O8 | 25.118 | 6 | −169903.33711 | 5.6996 8.3378 | 0.001 | 0.0075 |
| Our DFT code | r2scan+rvv10 | 500 | Pb12Br8O8 | 25.118 | 18 | −169903.35205 | 5.7108 8.3377 | −0.011 | 0.0086 |
| Our DFT code | r2scan+rvv10 (spin) | 500 | Br2Ca1O2Pb2 | 25.223 | 18 | −32382.95524 | 4.7128 7.6927 | −1.224 | 0.0618 |
| Our DFT code | r2scan+rvv10 | 500 | Br2Ca1O2Pb2 | 23.824 | 15 | −32383.00056 | 5.4132 8.5984 | −0.054 | 0.0191 |
| Our DFT code | r2scan+rvv10 | 500 | Br2Ca1O2Pb2 | 23.806 | 15 | −32383.00065 | 5.4254 8.6084 | 0.006 | 0.0241 |
| Our DFT code | r2scan+rvv10 | 500 | Br2Ca1O2Pb2 | 23.806 | 69 | −32383.00074 | 5.4401 8.2925 | 0.006 | 0.0239 |
| Our DFT code | r2scan+rvv10 (spin) | 500 | Ca4Pb2O8 | 13.846 | 16 | −35677.97475 | 7.7230 9.6401 | −1.610 | 0.0534 |
| Our DFT code | r2scan+rvv10 | 500 | Ca4Pb2O8 | 13.642 | 12 | −35677.98871 | 7.8903 9.8770 | 0.121 | 0.0354 |
| Our DFT code | r2scan+rvv10 | 500 | Ca4Pb2O8 | 13.642 | 48 | −35677.98971 | 7.9078 9.8769 | 0.123 | 0.0352 |
| Our DFT code | r2scan+rvv10 (spin) | 500 | Pb2K4Br8 | 36.694 | 10 | −52356.18111 | 1.9095 5.2548 | −0.658 | 0.0253 |
| Our DFT code | r2scan+rvv10 | 500 | Pb2K4Br8 | 35.143 | 6 | −52356.23519 | 2.2705 5.6184 | 0.007 | 0.0092 |
| Our DFT code | r2scan+rvv10 | 500 | Pb2K4Br8 | 35.143 | 26 | −52356.23537 | 2.3537 5.5729 | 0.007 | 0.0093 |

Its other runs
| Program | Run | Functional | Cutoff or basis | Atoms | k-mesh | Charge | Energy (eV) | Levels round the gap (eV) |
| --- | --- | --- | --- | --- | --- | --- | --- | --- |
| VASP | supercell | pbesol | 300 eV | 64 | one point |  | −232.93348 | −0.676 −0.590 2.684 2.719 |
| VASP | supercell | pbesol | 300 eV | 63 | one point | +1 | −230.30768 | −0.816 −0.696 2.433 2.590 |
| VASP | supercell | pbesol | 300 eV | 63 | one point | +1 | −230.14650 | −0.804 −0.717 2.402 2.499 |
| VASP | supercell | pbesol | 300 eV | 63 | one point | +1 | −230.40080 | −0.756 −0.683 2.353 2.583 |
| VASP | supercell | pbesol | 300 eV | 63 | one point | -1 | −226.90627 | −0.702 1.461 2.354 2.555 |
| VASP | supercell | pbesol | 300 eV | 63 | one point | -1 | −226.90623 | −0.705 1.463 2.359 2.555 |
| VASP | supercell | pbesol | 300 eV | 63 | one point | -3 | −223.60291 | 1.131 1.333 2.457 2.507 |
| VASP | supercell | pbesol | 300 eV | 63 | one point | -3 | −223.61320 | 1.114 1.342 2.453 2.495 |
| VASP | supercell | pbesol | 300 eV | 63 | one point | -2 | −225.12195 | 1.007 1.191 2.471 2.520; −0.711 1.132 1.714 2.510 |
| VASP | supercell | pbesol | 300 eV | 63 | one point | -2 | −225.12192 | 0.994 1.185 2.469 2.517; −0.711 1.120 1.709 2.509 |
| VASP | supercell | pbesol | 300 eV | 63 | one point |  | −228.52565 | −0.724 1.388 2.438 2.520; −0.804 −0.721 1.962 2.520 |
| VASP | supercell | pbesol | 300 eV | 63 | one point |  | −228.52475 | −0.725 1.332 2.438 2.517; −0.780 −0.721 1.898 2.518 |
| VASP | supercell | pbesol | 300 eV | 63 | one point |  | −228.52574 | −0.722 1.397 2.433 2.525; −0.800 −0.719 1.972 2.521 |
| VASP | supercell | r2scan+rvv10 | 420 eV | 64 | one point |  | −1256.07834 | −0.600 −0.508 3.232 3.267 |
| VASP | supercell | r2scan+rvv10 | 420 eV | 63 | one point | +1 | −1242.19349 | −0.674 −0.603 2.706 3.151 |
| VASP | supercell | r2scan+rvv10 | 420 eV | 63 | one point | -1 | −1238.07892 | −0.596 1.728 2.776 3.087 |
| VASP | supercell | r2scan+rvv10 | 420 eV | 63 | one point |  | −1240.10280 | −0.652 1.428 2.858 3.080; −0.718 −0.647 2.394 2.976 |
